# Local structure and the atoms' vibrations: SrMnAg2I8, polymorph S19

The nominal charges in SrMnAg2I8 are Sr +2, Mn +4, Ag +1 and I -1.

Local structure and the atoms' vibrations of polymorph S19: near contacts, from the learned potential's harmonic phonons
| Pair | Contacts in the primitive cell | Mean length (Å) | Static variance (Å²) | Thermal σ² at 20 K (Å²) | At 300 K | Range of lengths (Å) | Range of σ² at 300 K |
| --- | --- | --- | --- | --- | --- | --- | --- |
| Mn–I | 12 | 2.920 | 0.0066 | 0.0038 | 0.0161 | 2.794 to 3.030 | 0.0084 to 0.0237 |
| Sr–I from 3.26 Å | 12 | 3.330 | 0.0020 | 0.0032 | 0.0144 | 3.260 to 3.372 | 0.0114 to 0.0169 |
| Sr–I from 3.57 Å | 4 | 3.605 | 0.0011 | 0.0051 | 0.0360 | 3.572 to 3.638 | 0.0357 to 0.0363 |
| Ag–I | 16 | 2.847 | 0.0073 | 0.0037 | 0.0243 | 2.719 to 2.967 | 0.0071 to 0.0450 |
| I–I from 2.83 Å | 2 | 2.825 | 0.0000 | 0.0020 | 0.0078 | 2.825 to 2.825 | 0.0078 to 0.0078 |
| I–I from 3.08 Å | 2 | 3.083 | 0.0000 | 0.0034 | 0.0226 | 3.083 to 3.083 | 0.0226 to 0.0226 |

The atoms' vibrations in S19, where β is the reduced partition function ratio for a nominal isotope one unit heavier than the element's mean mass
| Element | Kinetic energy at 300 K (meV) | Mean force constant (N/m) | 1000 ln β per mass unit at 300 K | At 600 K |
| --- | --- | --- | --- | --- |
| Mn | 40.07 | 57 | 0.89 | 0.22 |
| Sr | 39.61 | 58 | 0.36 | 0.09 |
| Ag | 39.26 | 41 | 0.17 | 0.04 |
| I | 39.32 | 55 | 0.17 | 0.04 |

Limits and warnings
The motion is harmonic, so the peaks are symmetric. These values have no error bar of their own. In a shaken cell the potential's harmonic forces are 0.98 times r²SCAN+rVV10's (with parallel spins, and U = 1.80 eV on Mn, from the calculation of U), and σ² goes as the inverse square root of that ratio when cold and as its inverse when hot.
With the force constants interpolated between the supercell's own wave vectors, S19 has imaginary modes down to 0.35i THz, which are left out of any sum that meets them. At q = (−3/10, 1/5, 1/10) in the conventional cell's reciprocal axes, interpolation gives 0.35i THz, and a supercell that holds that wave vector gives 0.38 THz. So that mode is an artefact of the interpolation. False softness tends to overstate the atoms' thermal motion, and makes other values that hang on the lowest modes less sure.
The potential has no spins, so magnetic order, its heat capacity and its coupling to the lattice are left out.
In S19 50% of the rms force at 300 K isn't harmonic, so its values at that temperature and above are rough.
No separate long-range electric term is added to the phonons, so the splitting of longitudinal from transverse optical modes is missing at Γ and rough near it.

Wall time and hardware
The phonons, the pair distributions and the neutron spectra together, in the learned potential, for S19 (24 atoms in the cell): 12 s on one H100 and 20 CPU cores, both shared with up to five other calculations.
